# Charges and bonding: BaTi4Ge8, polymorph S4

Calculated with VASP (r²SCAN+rVV10 and r²SCAN).

BaTi4Ge8 is treated as an alloy, with no charges.

Charges and bonding of BaTi4Ge8 in polymorph S4
Structure: S4 (Amm2), 39 atoms
Method: Bader basins of the density in r²SCAN with rVV10, by critic2

Bader charges (e) and basin volumes (Å³), as each element's mean (± is the change with lighter settings, and at least 0.01)
Ba: +1.17 ± 0.01, volume 25.8, sites from +1.12 to +1.20
Ti: +1.26 ± 0.01, volume 11.3, sites from +1.24 to +1.29
Ge: -0.78 ± 0.01, volume 21.1, sites from -1.19 to -0.49

Hirshfeld charges (e), as each element's mean
Ba +0.11, Ti +0.01, Ge -0.02

Least density on the line between neighbours (e/Å³), as a mean, with their mean distance and the ELF there
Ge–Ge: 0.39 at 2.55 Å, ELF 0.58
Ti–Ge: 0.26 at 2.75 Å, ELF 0.25
Ti–Ti: 0.14 at 3.46 Å, ELF 0.30
Ba–Ge: 0.12 at 3.42 Å, ELF 0.13
Ba–Ti: 0.07 at 4.10 Å, ELF 0.08
Ba–Ba: 0.06 at 3.71 Å, ELF 0.02

Range of the smooth density's electrostatic energy at the nuclei, among each element's sites (eV; not core levels: no exchange, correlation or one-centre terms)
Ba 0.41, Ti 0.28, Ge 0.46

Wall time and hardware
Rough PBE steps, only to start the orbitals (for the charges), in VASP at 600 eV, 39 atoms of S4 (Amm2), 20 k-points, 292 bands: 1002 s on 16 CPU cores (AMD EPYC)
r²SCAN+rVV10, self-consistent (for the charges), in VASP at 600 eV, 39 atoms of S4 (Amm2), 20 k-points, 292 bands: 2513 s on 16 CPU cores (AMD EPYC)
r²SCAN+rVV10, ELF of converged orbitals (for the charges), in VASP at 600 eV, 39 atoms of S4 (Amm2), 20 k-points, 292 bands: 23 s on 16 CPU cores (AMD EPYC)
Rough PBE steps, only to start the orbitals (for the charges' error bars), in VASP at 500 eV, 39 atoms of S4 (Amm2), 14 k-points, 292 bands: 661 s on 16 CPU cores (AMD EPYC)
r²SCAN, self-consistent (for the charges' error bars), in VASP at 500 eV, 39 atoms of S4 (Amm2), 14 k-points, 292 bands: 1180 s on 16 CPU cores (AMD EPYC)
Bader basins in critic2, 39 atoms of S4 (Amm2), grid 54×160×256: 8.3 s with 16 CPU threads (AMD EPYC)
Hirshfeld charges in critic2, 39 atoms of S4 (Amm2), grid 54×160×256: 25.6 s with 16 CPU threads (AMD EPYC)
